# More states and competing phases in DFT: Na2Li2TiSiF12

DFT here is VASP in r²SCAN+rVV10.

S83, as DFT relaxed it:
Pc; a 7.207, b 5.101, c 10.587, α 90.0, β 90.1, γ 90.0
Na 2a 0.749 0.290 0.699
Na 2a 0.234 0.792 0.296
Li 2a 0.489 0.810 0.610
Li 2a 0.996 0.302 0.400
Ti 2a 0.503 0.689 0.887
Si 2a 0.001 0.198 0.116
F 2a 0.557 0.145 0.537
F 2a 0.051 0.651 0.479
F 2a 0.746 0.425 0.372
F 2a 0.256 0.201 0.395
F 2a 0.222 0.908 0.630
F 2a 0.777 0.702 0.607
F 2a 0.954 0.038 0.256
F 2a 0.456 0.517 0.730
F 2a 0.049 0.471 0.202
F 2a 0.545 0.984 0.785
F 2a 0.942 0.082 0.540
F 2a 0.435 0.625 0.460
Na has 8 F at 2.31–2.52 Å; Li has 5 or 6 F at 1.88–2.14 Å; Ti has 6 F at 1.84–1.91 Å; Si has 6 F at 1.69–1.73 Å.

The relaxation of S83 on the coarser k-mesh, printed by the script:
step   energy/eV  volume/Å³  force/(eV/Å)  pressure/GPa  cycles
   1  -268.41131    394.668        0.3741         0.967      10
   2  -268.41903    386.827        0.3892         1.961      12
   3  -268.47212    389.208        0.0296         0.022      10

VASP's OSZICAR for S83, on the final 5×3×2 k-mesh:
       N       E                     dE             d eps       ncg     rms          rms(c)
DAV:   1    -0.268891129329E+03   -0.26889E+03   -0.47369E+00  6276   0.184E+01    0.457E+00
DAV:   2    -0.268483340887E+03    0.40779E+00   -0.88616E-01  6736   0.116E+01    0.267E+00
DAV:   3    -0.268470554944E+03    0.12786E-01   -0.10880E-01  7104   0.367E+00    0.173E+00
DAV:   4    -0.268473671933E+03   -0.31170E-02   -0.47236E-02  7352   0.164E+00    0.385E-01
DAV:   5    -0.268471395848E+03    0.22761E-02   -0.94767E-03  6664   0.109E+00    0.131E-01
DAV:   6    -0.268471789771E+03   -0.39392E-03   -0.24176E-03  7336   0.289E-01    0.621E-02
DAV:   7    -0.268471774542E+03    0.15229E-04   -0.15901E-04  6144   0.159E-01    0.413E-02
DAV:   8    -0.268471803771E+03   -0.29230E-04   -0.39096E-05  3816   0.440E-02    0.961E-03
DAV:   9    -0.268471818254E+03   -0.14483E-04   -0.14104E-05  2940   0.524E-02    0.271E-03
DAV:  10    -0.268471818020E+03    0.23392E-06   -0.35967E-06  2824   0.225E-02
   1 F= -.26847182E+03 E0= -.26847182E+03  d E =-.401976E-43

S14, as DFT relaxed it:
P2/c; a 4.983, b 8.635, c 10.704, α 90.0, β 117.7, γ 90.0
Na 4g 0.750 0.242 0.002
Li 2f 0.500 0.410 0.250
Li 2e 0.000 0.077 0.750
Ti 2e 0.000 0.416 0.750
Si 2f 0.500 0.083 0.250
F 4g 0.979 0.255 0.862
F 4g 0.420 0.427 0.860
F 4g 0.942 0.566 0.861
F 4g 0.534 0.224 0.149
F 4g 0.881 0.922 0.853
F 4g 0.453 0.054 0.852
Na has 6 F at 2.27–2.29 Å; Li has 6 F at 1.97–2.01 Å; Ti has 6 F at 1.87 Å; Si has 6 F at 1.70 Å.

The relaxation of S14 on the coarser k-mesh, printed by the script:
step   energy/eV  volume/Å³  force/(eV/Å)  pressure/GPa  cycles
   1  -268.33916    414.679        0.3852         0.928       9
   2  -268.34925    406.438        0.4031         1.855      10
   3  -268.40385    407.807        0.0237         0.117      15

VASP's OSZICAR for S14, on the final 5×3×3 k-mesh:
       N       E                     dE             d eps       ncg     rms          rms(c)
DAV:   1    -0.268789448665E+03   -0.26879E+03   -0.48885E+00  8192   0.184E+01    0.450E+00
DAV:   2    -0.268416019297E+03    0.37343E+00   -0.85540E-01  8992   0.110E+01    0.269E+00
DAV:   3    -0.268403088391E+03    0.12931E-01   -0.10357E-01  9212   0.349E+00    0.172E+00
DAV:   4    -0.268404745927E+03   -0.16575E-02   -0.39357E-02  9856   0.144E+00    0.288E-01
DAV:   5    -0.268403057811E+03    0.16881E-02   -0.77559E-03  8964   0.931E-01    0.105E-01
DAV:   6    -0.268403203986E+03   -0.14618E-03   -0.13976E-03  9336   0.213E-01    0.430E-02
DAV:   7    -0.268403166372E+03    0.37614E-04   -0.63602E-05  6760   0.108E-01    0.256E-02
DAV:   8    -0.268403105903E+03    0.60469E-04   -0.16544E-05  4336   0.568E-02    0.898E-03
DAV:   9    -0.268403097925E+03    0.79787E-05   -0.30888E-05  4792   0.530E-02
   1 F= -.26840310E+03 E0= -.26840310E+03  d E =-.138771E-18

S18, as DFT relaxed it:
P21; a 4.757, b 8.620, c 9.954, α 90.0, β 90.0, γ 90.0
Na 2a 0.501 0.832 0.131
Na 2a 0.499 0.824 0.617
Li 2a 0.998 0.657 0.869
Li 2a 0.005 0.665 0.380
Ti 2a 0.995 0.995 0.873
Si 2a 0.005 0.995 0.377
F 2a 0.775 0.834 0.942
F 2a 0.769 0.009 0.720
F 2a 0.792 0.632 0.696
F 2a 0.214 0.836 0.801
F 2a 0.194 0.496 0.764
F 2a 0.223 0.643 0.038
F 2a 0.788 0.352 0.686
F 2a 0.781 0.504 0.973
F 2a 0.215 0.145 0.787
F 2a 0.803 0.852 0.444
F 2a 0.202 0.632 0.552
F 2a 0.795 0.502 0.482
Na has 6 F at 2.25–2.30 Å; Li has 6 F at 1.97–2.00 Å; Ti has 6 F at 1.87 Å; Si has 6 F at 1.70 Å.

The relaxation of S18 on the coarser k-mesh, printed by the script:
step   energy/eV  volume/Å³  force/(eV/Å)  pressure/GPa  cycles
   1  -268.31988    415.277        0.3855         0.915      10
   2  -268.33073    407.024        0.4049         1.836      12
   3  -268.38557    408.147        0.0222         0.126      16

VASP's OSZICAR for S18, on the final 5×3×3 k-mesh:
       N       E                     dE             d eps       ncg     rms          rms(c)
DAV:   1    -0.268769578822E+03   -0.26877E+03   -0.48818E+00  8160   0.184E+01    0.451E+00
DAV:   2    -0.268397960964E+03    0.37162E+00   -0.85496E-01  9016   0.110E+01    0.270E+00
DAV:   3    -0.268384763618E+03    0.13197E-01   -0.10437E-01  9224   0.348E+00    0.172E+00
DAV:   4    -0.268386327352E+03   -0.15637E-02   -0.38124E-02  9816   0.141E+00    0.280E-01
DAV:   5    -0.268384676515E+03    0.16508E-02   -0.72546E-03  8848   0.907E-01    0.102E-01
DAV:   6    -0.268384808794E+03   -0.13228E-03   -0.14825E-03  9568   0.218E-01    0.439E-02
DAV:   7    -0.268384766993E+03    0.41801E-04   -0.75497E-05  6856   0.117E-01    0.238E-02
DAV:   8    -0.268384694178E+03    0.72815E-04   -0.19324E-05  4464   0.689E-02    0.995E-03
DAV:   9    -0.268384682986E+03    0.11192E-04   -0.40455E-05  4944   0.540E-02    0.414E-03
DAV:  10    -0.268384682482E+03    0.50359E-06   -0.63805E-06  3840   0.263E-02
   1 F= -.26838468E+03 E0= -.26838468E+03  d E =-.102475E-40

S95, as DFT relaxed it:
P1; a 8.567, b 9.660, c 9.786, α 119.4, β 115.6, γ 90.1
Na 0.996 0.570 0.619
Na 0.616 0.250 0.986
Na 0.284 0.497 0.001
Na 0.002 0.058 0.617
Na 0.619 0.763 0.009
Na 0.376 0.937 0.369
Li 0.981 0.149 0.299
Li 0.301 0.998 0.993
Li 0.725 0.355 0.705
Li 0.403 0.452 0.379
Li 0.006 0.650 0.301
Li 0.690 0.851 0.691
Ti 0.005 0.245 0.008
Ti 0.988 0.755 0.993
Ti 0.333 0.332 0.648
Si 0.660 0.179 0.333
Si 0.337 0.828 0.662
Si 0.674 0.675 0.334
F 0.116 0.369 0.530
F 0.401 0.541 0.851
F 0.858 0.612 0.409
F 0.569 0.485 0.143
F 0.588 0.620 0.434
F 0.441 0.406 0.559
F 0.083 0.217 0.196
F 0.903 0.412 0.108
F 0.075 0.586 0.873
F 0.225 0.407 0.144
F 0.884 0.768 0.790
F 0.783 0.592 0.893
F 0.255 0.632 0.478
F 0.747 0.224 0.229
F 0.240 0.774 0.755
F 0.475 0.241 0.251
F 0.766 0.371 0.523
F 0.529 0.786 0.768
F 0.148 0.866 0.547
F 0.407 0.023 0.846
F 0.843 0.110 0.404
F 0.543 0.987 0.146
F 0.588 0.136 0.447
F 0.445 0.890 0.584
F 0.101 0.733 0.193
F 0.890 0.916 0.106
F 0.107 0.085 0.897
F 0.199 0.908 0.091
F 0.931 0.277 0.815
F 0.788 0.087 0.883
F 0.221 0.116 0.444
F 0.771 0.735 0.245
F 0.250 0.262 0.760
F 0.491 0.736 0.248
F 0.769 0.865 0.529
F 0.550 0.282 0.750
Na has 6 F at 2.12–2.38 Å; Li has 5 or 6 F at 1.90–2.24 Å; Ti has 6 F at 1.83–1.90 Å; Si has 6 F at 1.68–1.71 Å.

The relaxation of S95 on the coarser k-mesh, printed by the script:
step   energy/eV  volume/Å³  force/(eV/Å)  pressure/GPa  cycles
   1  -402.31169    620.109        0.3922         1.005      10
   2  -402.32263    607.787        0.4063         1.907      10
   3  -402.40098    612.438          0.04        -0.032      12
   4  -402.39577    612.691        0.0561        -0.169      13
   5  -402.40466    612.187        0.0182        -0.009      12

VASP's OSZICAR for S95, on the final 3×3×3 k-mesh:
       N       E                     dE             d eps       ncg     rms          rms(c)
DAV:   1    -0.402913337456E+03   -0.40291E+03   -0.77572E+00  9960   0.182E+01    0.536E+00
DAV:   2    -0.402423407120E+03    0.48993E+00   -0.12701E+00 11775   0.110E+01    0.336E+00
DAV:   3    -0.402403249880E+03    0.20157E-01   -0.14464E-01 12135   0.358E+00    0.222E+00
DAV:   4    -0.402405786456E+03   -0.25366E-02   -0.66360E-02 12060   0.157E+00    0.436E-01
DAV:   5    -0.402403471791E+03    0.23147E-02   -0.13980E-02 11055   0.101E+00    0.210E-01
DAV:   6    -0.402403873792E+03   -0.40200E-03   -0.29263E-03 12510   0.266E-01    0.116E-01
DAV:   7    -0.402403859324E+03    0.14468E-04   -0.18993E-04 10935   0.136E-01    0.815E-02
DAV:   8    -0.402403927482E+03   -0.68158E-04   -0.33461E-05  5775   0.585E-02    0.109E-02
DAV:   9    -0.402403945129E+03   -0.17647E-04   -0.40976E-05  5760   0.503E-02    0.578E-03
DAV:  10    -0.402403950709E+03   -0.55797E-05   -0.10857E-05  4725   0.333E-02
   1 F= -.40240395E+03 E0= -.40240395E+03  d E =-.103884E-50

Na3Li3TiSi2F18, as DFT relaxed it:
C2/c; a 14.878, b 8.589, c 10.666, α 90.0, β 117.7, γ 90.0
Na 4c 0.750 0.750 0.000
Na 8f 0.584 0.743 0.500
Li 4e 0.000 0.924 0.250
Li 8f 0.829 0.588 0.750
Ti 4e 0.000 0.583 0.250
Si 8f 0.834 0.917 0.751
F 8f 0.904 0.435 0.138
F 8f 0.919 0.053 0.854
F 8f 0.067 0.571 0.139
F 8f 0.082 0.745 0.362
F 8f 0.775 0.925 0.854
F 8f 0.753 0.776 0.649
F 8f 0.911 0.773 0.853
F 8f 0.752 0.058 0.650
F 8f 0.893 0.919 0.649
Na has 6 F at 2.24–2.31 Å; Li has 6 F at 1.98–2.00 Å; Ti has 6 F at 1.87 Å; Si has 6 F at 1.69–1.70 Å.

The relaxation of Na3Li3TiSi2F18 on the coarser k-mesh, printed by the script:
step   energy/eV  volume/Å³  force/(eV/Å)  pressure/GPa  cycles
   1  -395.21458    612.411          0.39         0.977      10
   2  -395.22972     600.24        0.4038         1.903      13
   3  -395.31666    602.408        0.0267         0.202      14
   4  -395.31427    604.277        0.0172        -0.198      12
   5   -395.3171     603.32        0.0197        -0.095      15

VASP's OSZICAR for Na3Li3TiSi2F18, on the final 3×4×3 k-mesh:
       N       E                     dE             d eps       ncg     rms          rms(c)
DAV:   1    -0.396709475844E+03   -0.39671E+03   -0.87387E+00 15420   0.230E+01    0.761E+00
DAV:   2    -0.395344234152E+03    0.13652E+01   -0.24520E+00 15210   0.146E+01    0.381E+00
DAV:   3    -0.395320500921E+03    0.23733E-01   -0.25466E-01 16740   0.413E+00    0.231E+00
DAV:   4    -0.395320235598E+03    0.26532E-03   -0.93804E-02 16935   0.215E+00    0.430E-01
DAV:   5    -0.395316935618E+03    0.33000E-02   -0.16867E-02 15165   0.114E+00    0.157E-01
DAV:   6    -0.395317091485E+03   -0.15587E-03   -0.46109E-03 16770   0.336E-01    0.754E-02
DAV:   7    -0.395316996751E+03    0.94734E-04   -0.58650E-04 16575   0.233E-01    0.387E-02
DAV:   8    -0.395316885303E+03    0.11145E-03   -0.10273E-04 11580   0.443E-02    0.172E-02
DAV:   9    -0.395316867623E+03    0.17680E-04   -0.20460E-05  7365   0.480E-02    0.681E-03
DAV:  10    -0.395316869085E+03   -0.14621E-05   -0.73431E-06  6405   0.241E-02
   1 F= -.39531687E+03 E0= -.39531687E+03  d E =-.104006E-12

Na3Li3Ti2SiF18, as DFT relaxed it:
P21; a 4.770, b 8.674, c 15.033, α 90.0, β 90.0, γ 90.0
Na 2a 0.002 0.668 0.585
Na 2a 0.002 0.672 0.922
Na 2a 0.005 0.164 0.757
Li 2a 0.504 0.336 0.585
Li 2a 0.508 0.839 0.756
Li 2a 0.495 0.830 0.079
Ti 2a 0.502 0.001 0.585
Ti 2a 0.508 0.501 0.754
Si 2a 0.493 0.502 0.081
F 2a 0.283 0.352 0.472
F 2a 0.273 0.491 0.313
F 2a 0.279 0.660 0.462
F 2a 0.730 0.662 0.710
F 2a 0.726 0.353 0.697
F 2a 0.731 0.487 0.856
F 2a 0.722 0.492 0.517
F 2a 0.716 0.354 0.356
F 2a 0.715 0.660 0.367
F 2a 0.289 0.660 0.801
F 2a 0.290 0.494 0.651
F 2a 0.286 0.353 0.810
F 2a 0.690 0.500 0.175
F 2a 0.296 0.494 0.987
F 2a 0.300 0.864 0.965
F 2a 0.303 0.143 0.963
F 2a 0.711 0.866 0.870
F 2a 0.713 0.145 0.877
Na has 6 F at 2.26–2.31 Å; Li has 6 F at 1.97–2.01 Å; Ti has 6 F at 1.87 Å; Si has 6 F at 1.69–1.70 Å.

The relaxation of Na3Li3Ti2SiF18 on the coarser k-mesh, printed by the script:
step   energy/eV  volume/Å³  force/(eV/Å)  pressure/GPa  cycles
   1  -409.78357    632.473        0.3854         0.841      10
   2  -409.79971    619.903        0.4012         1.737      11
   3  -409.87516    622.081        0.0251         0.084      12

VASP's OSZICAR for Na3Li3Ti2SiF18, on the final 5×3×2 k-mesh:
       N       E                     dE             d eps       ncg     rms          rms(c)
DAV:   1    -0.410456000684E+03   -0.41046E+03   -0.72385E+00  9135   0.178E+01    0.535E+00
DAV:   2    -0.409896688146E+03    0.55931E+00   -0.12855E+00 10740   0.112E+01    0.300E+00
DAV:   3    -0.409876176168E+03    0.20512E-01   -0.16602E-01 11085   0.353E+00    0.192E+00
DAV:   4    -0.409878340843E+03   -0.21647E-02   -0.47979E-02 10980   0.128E+00    0.363E-01
DAV:   5    -0.409875950295E+03    0.23905E-02   -0.10376E-02 10305   0.807E-01    0.109E-01
DAV:   6    -0.409876102420E+03   -0.15213E-03   -0.16683E-03 10755   0.180E-01    0.503E-02
DAV:   7    -0.409876046756E+03    0.55664E-04   -0.67272E-05  7245   0.848E-02    0.299E-02
DAV:   8    -0.409875926572E+03    0.12018E-03   -0.27986E-05  6225   0.807E-02    0.105E-02
DAV:   9    -0.409875922682E+03    0.38894E-05   -0.49832E-05  5925   0.420E-02
   1 F= -.40987592E+03 E0= -.40987592E+03  d E =-.104078E-14

Li2TiF6, as DFT relaxed it:
P-31m; a 4.826, b 4.826, c 4.410, α 90.0, β 90.0, γ 120.0
Li 2d 0.333 0.667 0.500
Ti 1a 0.000 0.000 0.000
F 6k 0.000 0.317 0.247
Li has 6 F at 1.99 Å; Ti has 6 F at 1.88 Å.

The relaxation of Li2TiF6 on the coarser k-mesh, printed by the script:
step  energy/eV  volume/Å³  force/(eV/Å)  pressure/GPa  cycles
   1  -71.79476     90.322        0.0087        -1.191      11
   2   -71.7988     88.527        0.0162           0.2      11
   3  -71.79914     88.941        0.0027        -0.166      13

VASP's OSZICAR for Li2TiF6, on the final 5×6×6 k-mesh:
       N       E                     dE             d eps       ncg     rms          rms(c)
DAV:   1    -0.723098369971E+02   -0.72310E+02   -0.27742E+00  4072   0.304E+01    0.496E+00
DAV:   2    -0.719363238029E+02    0.37351E+00   -0.15013E+00  4220   0.328E+01    0.258E+00
DAV:   3    -0.718026220654E+02    0.13370E+00   -0.16157E-01  4176   0.893E+00    0.791E-01
DAV:   4    -0.718046107800E+02   -0.19887E-02   -0.62921E-02  4300   0.442E+00    0.570E-01
DAV:   5    -0.717990788394E+02    0.55319E-02   -0.14406E-02  4200   0.267E+00    0.806E-02
DAV:   6    -0.717992382822E+02   -0.15944E-03   -0.85770E-04  4424   0.567E-01    0.540E-02
DAV:   7    -0.717992449349E+02   -0.66527E-05   -0.80174E-05  4104   0.214E-01    0.124E-02
DAV:   8    -0.717992403661E+02    0.45689E-05   -0.15867E-05  4020   0.531E-02    0.570E-03
DAV:   9    -0.717992350290E+02    0.53370E-05   -0.21675E-06  2464   0.351E-02    0.311E-03
DAV:  10    -0.717992407146E+02   -0.56856E-05   -0.68912E-07  1704   0.154E-02    0.815E-04
DAV:  11    -0.717992410447E+02   -0.33011E-06   -0.34970E-07  1624   0.919E-03
   1 F= -.71799241E+02 E0= -.71799241E+02  d E =-.649599E-64
